# A search for the easiest sulfiding for S1: Zr2Si3Se9O

Its self-consistent runs, the preliminary ones and those for corrections included. Energies and band edges depend on the cutoff and k-points, and different programs and functionals share no zero
| Program | Functional | Cutoff (eV) | Cell | Å³/atom | k-points | Energy (eV) | Pressure (GPa) | Largest force (eV/Å) |
| --- | --- | --- | --- | --- | --- | --- | --- | --- |
| VASP | r2scan+rvv10 (spin) | 500 | Si3O6 | 12.652 | 13 | −88.07432 |  | 0.0494 |
| VASP | r2scan+rvv10 | 600 | Si3O6 | 12.206 | 7 | −88.09408 | −0.076 | 0.0245 |
| VASP | r2scan+rvv10 | 600 | Si3O6 | 12.206 | 27 | −88.09413 | −0.070 | 0.0245 |
| VASP | r2scan+rvv10 (spin) | 500 | Si4Se8 | 28.550 | 8 | −154.07810 |  | 0.0555 |
| VASP | r2scan+rvv10 | 600 | Si4Se8 | 26.765 | 6 | −154.13678 | 0.025 | 0.0063 |
| VASP | r2scan+rvv10 | 600 | Si4Se8 | 26.777 | 6 | −154.13683 | −0.001 | 0.0020 |
| VASP | r2scan+rvv10 | 600 | Si4Se8 | 26.777 | 24 | −154.15526 | 0.006 | 0.0141 |
| VASP | r2scan+rvv10 (spin) | 500 | Zr1Se2 | 26.836 | 12 | −57.31565 |  | 0.0464 |
| VASP | r2scan+rvv10 | 600 | Zr1Se2 | 25.829 | 12 | −57.34751 | −0.023 | 0.0011 |
| VASP | r2scan+rvv10 | 600 | Zr1Se2 | 25.829 | 38 | −57.38262 | −0.198 | 0.0181 |
| VASP | r2scan+rvv10 (spin) | 500 | Si2Se4 | 31.674 | 8 | −76.92326 |  | 0.0597 |
| VASP | r2scan+rvv10 | 600 | Si2Se4 | 28.003 | 8 | −76.99636 | 0.027 | 0.0018 |
| VASP | r2scan+rvv10 | 600 | Si2Se4 | 28.027 | 8 | −76.99661 | 0.007 | 0.0023 |
| VASP | r2scan+rvv10 | 600 | Si2Se4 | 28.027 | 27 | −76.99295 | 0.039 | 0.0080 |
| VASP | r2scan+rvv10 | 600 | S1H2 | 650.000 | 1 | −14.82476 | −0.001 | 0.0001 |
| VASP | r2scan+rvv10 | 600 | S1H2 | 650.000 | 1 | −14.82476 | −0.001 | 0.0002 |
| VASP | r2scan+rvv10 | 600 | O1H2 | 650.000 | 1 | −15.06426 | −0.002 | 0.0012 |
| VASP | r2scan+rvv10 | 600 | O1H2 | 650.000 | 1 | −15.06427 | −0.002 | 0.0012 |
| VASP | r2scan+rvv10 (spin) | 500 | Si4S8 | 24.853 | 9 | −106.35600 |  | 0.0833 |
| VASP | r2scan+rvv10 | 600 | Si4S8 | 22.899 | 6 | −106.43515 | 0.018 | 0.0068 |
| VASP | r2scan+rvv10 | 600 | Si4S8 | 22.821 | 7 | −106.44437 | 0.020 | 0.0029 |
| VASP | r2scan+rvv10 | 600 | Si4S8 | 22.821 | 28 | −106.44899 | 0.082 | 0.0063 |
